# Phonons of S2 in DFT: Ga2Sb5F21

Calculated with VASP (r²SCAN+rVV10) and phonopy.

## The displacements

| Run | Atom | Displacement (Å) | Energy above the undisplaced cell (meV) | Restoring force over displacement (eV/Å²) | Electronic steps |
| --- | --- | --- | --- | --- | --- |
| 1 | F 1 | 0.0117 0.0163 0.0000 | 2.20 | 13.517 | 33 |
| 2 | F 1 | 0.0088 0.0004 0.0180 | 1.63 | 8.018 | 39 |
| 3 | F 1 | 0.0137 −0.0145 −0.0000 | 0.91 | 5.151 | 24 |
| 4 | F 4 | 0.0117 0.0163 0.0000 | 1.37 | 9.563 | 25 |
| 5 | F 4 | 0.0088 0.0004 0.0180 | 3.22 | 15.278 | 27 |
| 6 | F 4 | 0.0137 −0.0145 −0.0000 | 0.87 | 4.270 | 28 |
| 7 | F 7 | 0.0117 0.0163 0.0000 | 0.67 | 6.093 | 42 |
| 8 | F 7 | 0.0088 0.0004 0.0180 | 0.92 | 5.674 | 44 |
| 9 | F 7 | 0.0137 −0.0145 −0.0000 | 1.90 | 10.501 | 35 |
| 10 | F 10 | 0.0117 0.0163 0.0000 | 2.05 | 12.222 | 35 |
| 11 | F 10 | 0.0088 0.0004 0.0180 | 0.54 | 3.619 | 33 |
| 12 | F 10 | 0.0137 −0.0145 −0.0000 | 0.43 | 3.226 | 33 |
| 13 | F 13 | 0.0117 0.0163 0.0000 | 1.43 | 9.426 | 48 |
| 14 | F 13 | 0.0088 0.0004 0.0180 | 0.90 | 4.560 | 36 |
| 15 | F 13 | 0.0137 −0.0145 −0.0000 | 1.17 | 3.658 | 26 |
| 16 | F 16 | 0.0117 0.0163 0.0000 | 1.17 | 5.977 | 41 |
| 17 | F 16 | 0.0088 0.0004 0.0180 | 2.37 | 15.659 | 31 |
| 18 | F 16 | 0.0137 −0.0145 −0.0000 | 0.65 | 5.313 | 30 |
| 19 | F 19 | 0.0117 0.0163 0.0000 | 1.11 | 4.380 | 24 |
| 20 | F 19 | 0.0088 0.0004 0.0180 | 2.38 | 11.408 | 33 |
| 21 | F 19 | 0.0137 −0.0145 −0.0000 | 1.83 | 9.315 | 45 |
| 22 | F 22 | 0.0117 0.0163 0.0000 | 2.87 | 13.077 | 24 |
| 23 | F 22 | 0.0088 0.0004 0.0180 | 1.68 | 10.530 | 31 |
| 24 | F 22 | 0.0137 −0.0145 −0.0000 | 1.22 | 4.653 | 30 |
| 25 | F 25 | 0.0117 0.0163 0.0000 | 0.40 | 3.531 | 35 |
| 26 | F 25 | 0.0088 0.0004 0.0180 | −0.03 | 7.879 | 43 |
| 27 | F 25 | 0.0137 −0.0145 −0.0000 | 3.40 | 16.019 | 39 |
| 28 | F 28 | 0.0117 0.0163 0.0000 | −0.93 | 4.185 | 25 |
| 29 | F 28 | 0.0088 0.0004 0.0180 | 1.53 | 11.314 | 44 |
| 30 | F 28 | 0.0137 −0.0145 −0.0000 | 2.06 | 10.690 | 27 |
| 31 | F 31 | 0.0117 0.0163 0.0000 | 2.62 | 13.564 | 31 |
| 32 | F 31 | 0.0088 0.0004 0.0180 | 0.39 | 3.398 | 25 |
| 33 | F 31 | 0.0137 −0.0145 −0.0000 | −0.62 | 2.074 | 28 |
| 34 | F 34 | 0.0117 0.0163 0.0000 | 0.70 | 3.776 | 39 |
| 35 | F 34 | 0.0088 0.0004 0.0180 | 0.14 | 3.558 | 26 |
| 36 | F 34 | 0.0137 −0.0145 −0.0000 | 1.74 | 12.074 | 42 |
| 37 | F 37 | 0.0117 0.0163 0.0000 | 0.43 | 2.190 | 37 |
| 38 | F 37 | 0.0088 0.0004 0.0180 | 1.19 | 10.664 | 27 |
| 39 | F 37 | 0.0137 −0.0145 −0.0000 | 2.96 | 13.989 | 33 |
| 40 | F 40 | 0.0117 0.0163 0.0000 | 0.01 | 5.615 | 32 |
| 41 | F 40 | 0.0088 0.0004 0.0180 | 0.99 | 5.764 | 39 |
| 42 | F 40 | 0.0137 −0.0145 −0.0000 | 0.54 | 6.018 | 28 |
| 43 | F 43 | 0.0117 0.0163 0.0000 | 2.32 | 11.181 | 27 |
| 44 | F 43 | 0.0088 0.0004 0.0180 | 0.55 | 4.094 | 27 |
| 45 | F 43 | 0.0137 −0.0145 −0.0000 | 0.11 | 3.546 | 30 |
| 46 | F 46 | 0.0117 0.0163 0.0000 | 0.84 | 3.831 | 37 |
| 47 | F 46 | 0.0088 0.0004 0.0180 | 1.18 | 5.941 | 42 |
| 48 | F 46 | 0.0137 −0.0145 −0.0000 | 0.28 | 5.520 | 29 |
| 49 | F 49 | 0.0117 0.0163 0.0000 | 0.43 | 3.173 | 49 |
| 50 | F 49 | 0.0088 0.0004 0.0180 | 0.92 | 4.838 | 38 |
| 51 | F 49 | 0.0137 −0.0145 −0.0000 | 1.72 | 15.129 | 32 |
| 52 | F 52 | 0.0117 0.0163 0.0000 | 0.56 | 5.273 | 25 |
| 53 | F 52 | 0.0088 0.0004 0.0180 | −1.18 | 4.520 | 31 |
| 54 | F 52 | 0.0137 −0.0145 −0.0000 | 0.73 | 6.099 | 93 |
| 55 | F 55 | 0.0117 0.0163 0.0000 | −0.58 | 4.149 | 25 |
| 56 | F 55 | 0.0088 0.0004 0.0180 | −0.57 | 5.352 | 37 |
| 57 | F 55 | 0.0137 −0.0145 −0.0000 | 2.22 | 11.535 | 58 |
| 58 | F 58 | 0.0117 0.0163 0.0000 | 2.02 | 10.906 | 31 |
| 59 | F 58 | 0.0088 0.0004 0.0180 | −0.45 | 3.520 | 55 |
| 60 | F 58 | 0.0137 −0.0145 −0.0000 | −0.55 | 7.665 | 31 |
| 61 | F 61 | 0.0117 0.0163 0.0000 | 1.74 | 12.267 | 30 |
| 62 | F 61 | 0.0088 0.0004 0.0180 | 3.06 | 17.410 | 30 |
| 63 | F 61 | 0.0137 −0.0145 −0.0000 | 0.74 | 4.174 | 50 |
| 64 | Ga 64 | 0.0117 0.0163 0.0000 | 5.23 | 21.882 | 33 |
| 65 | Ga 64 | 0.0088 0.0004 0.0180 | 4.62 | 20.813 | 28 |
| 66 | Ga 64 | 0.0137 −0.0145 −0.0000 | 3.62 | 19.600 | 43 |
| 67 | Ga 67 | 0.0117 0.0163 0.0000 | 4.42 | 21.252 | 34 |
| 68 | Ga 67 | 0.0088 0.0004 0.0180 | 5.36 | 27.299 | 33 |
| 69 | Ga 67 | 0.0137 −0.0145 −0.0000 | 3.97 | 22.642 | 36 |
| 70 | Sb 70 | 0.0117 0.0163 0.0000 | 2.58 | 17.370 | 29 |
| 71 | Sb 70 | 0.0088 0.0004 0.0180 | 3.22 | 17.479 | 38 |
| 72 | Sb 70 | 0.0137 −0.0145 −0.0000 | 3.70 | 20.490 | 30 |
| 73 | Sb 73 | 0.0117 0.0163 0.0000 | 3.23 | 20.204 | 35 |
| 74 | Sb 73 | 0.0088 0.0004 0.0180 | 3.74 | 21.667 | 36 |
| 75 | Sb 73 | 0.0137 −0.0145 −0.0000 | 3.31 | 16.600 | 36 |
| 76 | Sb 76 | 0.0117 0.0163 0.0000 | 4.09 | 21.854 | 32 |
| 77 | Sb 76 | 0.0088 0.0004 0.0180 | 3.72 | 22.328 | 49 |
| 78 | Sb 76 | 0.0137 −0.0145 −0.0000 | 3.18 | 20.825 | 29 |
| 79 | Sb 79 | 0.0117 0.0163 0.0000 | 3.37 | 20.278 | 35 |
| 80 | Sb 79 | 0.0088 0.0004 0.0180 | 3.87 | 18.263 | 48 |
| 81 | Sb 79 | 0.0137 −0.0145 −0.0000 | 3.71 | 19.357 | 30 |
| 82 | Sb 82 | 0.0117 0.0163 0.0000 | 4.35 | 22.162 | 26 |
| 83 | Sb 82 | 0.0088 0.0004 0.0180 | 3.03 | 18.868 | 25 |
| 84 | Sb 82 | 0.0137 −0.0145 −0.0000 | 3.16 | 17.047 | 33 |
| 85 | F 1 | −0.0117 −0.0163 −0.0000 | 2.77 | 14.573 | 42 |
| 86 | F 1 | −0.0088 −0.0004 −0.0180 | 1.58 | 8.268 | 42 |
| 87 | F 1 | −0.0137 0.0145 0.0000 | 1.00 | 5.054 | 48 |
| 88 | F 4 | −0.0117 −0.0163 −0.0000 | 0.92 | 9.914 | 29 |
| 89 | F 4 | −0.0088 −0.0004 −0.0180 | 3.30 | 16.853 | 31 |
| 90 | F 4 | −0.0137 0.0145 0.0000 | 0.47 | 4.229 | 40 |
| 91 | F 7 | −0.0117 −0.0163 −0.0000 | 1.28 | 6.225 | 47 |
| 92 | F 7 | −0.0088 −0.0004 −0.0180 | 1.11 | 5.620 | 45 |
| 93 | F 7 | −0.0137 0.0145 0.0000 | 1.97 | 11.022 | 30 |
| 94 | F 10 | −0.0117 −0.0163 −0.0000 | 2.45 | 13.278 | 32 |
| 95 | F 10 | −0.0088 −0.0004 −0.0180 | 0.56 | 3.655 | 37 |
| 96 | F 10 | −0.0137 0.0145 0.0000 | 0.23 | 3.175 | 32 |
| 97 | F 13 | −0.0117 −0.0163 −0.0000 | 2.19 | 10.091 | 27 |
| 98 | F 13 | −0.0088 −0.0004 −0.0180 | −0.73 | 4.512 | 26 |
| 99 | F 13 | −0.0137 0.0145 0.0000 | 0.33 | 3.639 | 37 |
| 100 | F 16 | −0.0117 −0.0163 −0.0000 | 0.93 | 5.936 | 45 |
| 101 | F 16 | −0.0088 −0.0004 −0.0180 | 2.31 | 17.407 | 29 |
| 102 | F 16 | −0.0137 0.0145 0.0000 | −0.83 | 5.234 | 25 |
| 103 | F 19 | −0.0117 −0.0163 −0.0000 | 0.15 | 4.344 | 31 |
| 104 | F 19 | −0.0088 −0.0004 −0.0180 | 2.85 | 12.448 | 30 |
| 105 | F 19 | −0.0137 0.0145 0.0000 | 1.76 | 9.897 | 41 |
| 106 | F 22 | −0.0117 −0.0163 −0.0000 | 2.05 | 12.236 | 25 |
| 107 | F 22 | −0.0088 −0.0004 −0.0180 | 1.15 | 10.608 | 34 |
| 108 | F 22 | −0.0137 0.0145 0.0000 | 0.65 | 4.682 | 38 |
| 109 | F 25 | −0.0117 −0.0163 −0.0000 | 0.28 | 3.425 | 51 |
| 110 | F 25 | −0.0088 −0.0004 −0.0180 | 1.26 | 8.162 | 30 |
| 111 | F 25 | −0.0137 0.0145 0.0000 | 2.17 | 17.360 | 24 |
| 112 | F 28 | −0.0117 −0.0163 −0.0000 | −0.36 | 4.049 | 55 |
| 113 | F 28 | −0.0088 −0.0004 −0.0180 | 1.92 | 12.021 | 37 |
| 114 | F 28 | −0.0137 0.0145 0.0000 | 1.63 | 10.284 | 24 |
| 115 | F 31 | −0.0117 −0.0163 −0.0000 | 2.61 | 15.060 | 34 |
| 116 | F 31 | −0.0088 −0.0004 −0.0180 | 0.75 | 3.202 | 35 |
| 117 | F 31 | −0.0137 0.0145 0.0000 | 0.40 | 2.021 | 27 |
| 118 | F 34 | −0.0117 −0.0163 −0.0000 | 0.56 | 3.719 | 43 |
| 119 | F 34 | −0.0088 −0.0004 −0.0180 | 0.47 | 3.514 | 31 |
| 120 | F 34 | −0.0137 0.0145 0.0000 | 2.41 | 11.328 | 30 |
| 121 | F 37 | −0.0117 −0.0163 −0.0000 | 0.43 | 2.142 | 32 |
| 122 | F 37 | −0.0088 −0.0004 −0.0180 | 1.98 | 11.279 | 26 |
| 123 | F 37 | −0.0137 0.0145 0.0000 | 2.54 | 15.275 | 33 |
| 124 | F 40 | −0.0117 −0.0163 −0.0000 | 1.13 | 5.699 | 39 |
| 125 | F 40 | −0.0088 −0.0004 −0.0180 | 1.27 | 5.521 | 42 |
| 126 | F 40 | −0.0137 0.0145 0.0000 | 1.37 | 5.901 | 41 |
| 127 | F 43 | −0.0117 −0.0163 −0.0000 | 1.80 | 10.358 | 29 |
| 128 | F 43 | −0.0088 −0.0004 −0.0180 | 0.45 | 4.152 | 34 |
| 129 | F 43 | −0.0137 0.0145 0.0000 | 0.42 | 3.526 | 28 |
| 130 | F 46 | −0.0117 −0.0163 −0.0000 | −0.59 | 3.788 | 29 |
| 131 | F 46 | −0.0088 −0.0004 −0.0180 | 1.26 | 5.908 | 25 |
| 132 | F 46 | −0.0137 0.0145 0.0000 | 0.87 | 5.439 | 52 |
| 133 | F 49 | −0.0117 −0.0163 −0.0000 | 0.50 | 3.039 | 39 |
| 134 | F 49 | −0.0088 −0.0004 −0.0180 | 0.78 | 4.653 | 37 |
| 135 | F 49 | −0.0137 0.0145 0.0000 | 3.22 | 14.238 | 44 |
| 136 | F 52 | −0.0117 −0.0163 −0.0000 | 0.96 | 5.291 | 39 |
| 137 | F 52 | −0.0088 −0.0004 −0.0180 | 0.64 | 4.450 | 24 |
| 138 | F 52 | −0.0137 0.0145 0.0000 | 1.71 | 6.142 | 30 |
| 139 | F 55 | −0.0117 −0.0163 −0.0000 | 0.78 | 4.203 | 27 |
| 140 | F 55 | −0.0088 −0.0004 −0.0180 | 1.03 | 5.523 | 31 |
| 141 | F 55 | −0.0137 0.0145 0.0000 | 1.56 | 12.351 | 27 |
| 142 | F 58 | −0.0117 −0.0163 −0.0000 | 1.96 | 11.649 | 35 |
| 143 | F 58 | −0.0088 −0.0004 −0.0180 | 0.44 | 3.622 | 31 |
| 144 | F 58 | −0.0137 0.0145 0.0000 | 1.18 | 8.099 | 39 |
| 145 | F 61 | −0.0117 −0.0163 −0.0000 | 3.21 | 12.964 | 38 |
| 146 | F 61 | −0.0088 −0.0004 −0.0180 | 2.97 | 16.316 | 38 |
| 147 | F 61 | −0.0137 0.0145 0.0000 | 0.56 | 4.157 | 40 |
| 148 | Ga 64 | −0.0117 −0.0163 −0.0000 | 3.68 | 24.602 | 25 |
| 149 | Ga 64 | −0.0088 −0.0004 −0.0180 | 2.39 | 21.056 | 26 |
| 150 | Ga 64 | −0.0137 0.0145 0.0000 | 3.12 | 17.150 | 52 |
| 151 | Ga 67 | −0.0117 −0.0163 −0.0000 | 3.97 | 21.621 | 45 |
| 152 | Ga 67 | −0.0088 −0.0004 −0.0180 | 5.27 | 26.499 | 48 |
| 153 | Ga 67 | −0.0137 0.0145 0.0000 | 4.22 | 19.751 | 28 |
| 154 | Sb 70 | −0.0117 −0.0163 −0.0000 | 2.90 | 16.626 | 25 |
| 155 | Sb 70 | −0.0088 −0.0004 −0.0180 | 3.25 | 17.167 | 42 |
| 156 | Sb 70 | −0.0137 0.0145 0.0000 | 4.22 | 19.284 | 35 |
| 157 | Sb 73 | −0.0117 −0.0163 −0.0000 | 3.55 | 19.657 | 28 |
| 158 | Sb 73 | −0.0088 −0.0004 −0.0180 | 4.33 | 20.213 | 31 |
| 159 | Sb 73 | −0.0137 0.0145 0.0000 | 2.90 | 16.463 | 48 |
| 160 | Sb 76 | −0.0117 −0.0163 −0.0000 | 4.34 | 20.748 | 22 |
| 161 | Sb 76 | −0.0088 −0.0004 −0.0180 | 4.35 | 21.260 | 29 |
| 162 | Sb 76 | −0.0137 0.0145 0.0000 | 4.02 | 19.750 | 33 |
| 163 | Sb 79 | −0.0117 −0.0163 −0.0000 | 4.08 | 18.847 | 40 |
| 164 | Sb 79 | −0.0088 −0.0004 −0.0180 | 2.90 | 17.432 | 30 |
| 165 | Sb 79 | −0.0137 0.0145 0.0000 | 3.25 | 19.991 | 58 |
| 166 | Sb 82 | −0.0117 −0.0163 −0.0000 | 4.67 | 21.069 | 35 |
| 167 | Sb 82 | −0.0088 −0.0004 −0.0180 | 3.68 | 17.805 | 31 |
| 168 | Sb 82 | −0.0137 0.0145 0.0000 | 3.13 | 16.509 | 55 |

## The run that the report quotes

```
DAV:  27    -0.840456534652E+03    0.14587E-04   -0.88646E-06   784   0.290E-02    0.646E-02
DAV:  28    -0.840456521962E+03    0.12690E-04   -0.80485E-06   824   0.285E-02    0.641E-02
DAV:  29    -0.840456474291E+03    0.47670E-04   -0.53583E-06   784   0.258E-02    0.520E-02
DAV:  30    -0.840456444745E+03    0.29547E-04   -0.41692E-06   760   0.188E-02    0.418E-02
DAV:  31    -0.840456421794E+03    0.22951E-04   -0.28259E-06   712   0.199E-02    0.351E-02
DAV:  32    -0.840456390137E+03    0.31657E-04   -0.20838E-06   688   0.151E-02    0.229E-02
DAV:  33    -0.840456389350E+03    0.78756E-06   -0.18414E-06   688   0.176E-02
   1 F= -.84045639E+03 E0= -.84045639E+03  d E =-.104371E-15
```

```
  FREE ENERGIE OF THE ION-ELECTRON SYSTEM (eV)
  ---------------------------------------------------
  free  energy   TOTEN  =      -840.45638935 eV

  energy  without entropy=     -840.45638935  energy(sigma->0) =     -840.45638935
 POSITION                                       TOTAL-FORCE (eV/Angst)
 -----------------------------------------------------------------------------------
     11.32520     -3.99778      1.03430        -0.001474     -0.001115     -0.019254
      7.96947      4.54079      1.03993         0.006799     -0.000539     -0.010827
      6.60108     -3.97761      1.03617         0.011343      0.000587     -0.012262
     14.62183      0.31229      7.77150        -0.015698     -0.000121     -0.000808
      5.17358      0.35262      7.77524        -0.018403     -0.002316     -0.003722
      9.89770      0.33245      7.77337        -0.019115     -0.001059     -0.004704
     11.79351     -6.53957      6.23927         0.008301     -0.011119      0.002825
      8.43777      1.99900      6.24490         0.009320      0.009316      0.000613
     13.16190      1.97883      6.24303         0.007375      0.014478     -0.001160
     17.02265      0.22832      8.95376         0.007472      0.004155     -0.001816
      7.57440      0.26865      8.95750         0.012035      0.011320     -0.005269
     12.29852      0.24848      8.95563         0.010838      0.006000     -0.003956
      9.86439     -5.72730      2.28706         0.006368      0.020027     -0.007014
      6.50866      2.81127      2.29269         0.002870      0.016075      0.001094
     11.23278      2.79110      2.29082         0.004726      0.018009     -0.000679
      9.62007     -3.44377      9.26754        -0.004413     -0.004649      0.013371
     14.34419     -3.46393      9.26567         0.133823      0.030748      0.223016
     10.98846      5.07464      9.27130        -0.009264     -0.003744      0.007577
     12.63391     -1.63359      1.08615        -0.020502     -0.006023     -0.004832
      3.18566     -1.59325      1.08989        -0.014762     -0.007680     -0.000014
      7.90978     -1.61342      1.08802        -0.010370     -0.010367     -0.001161
      9.58234     -6.14647      4.83424        -0.011634     -0.000973      0.014429
      6.22661      2.39210      4.83988        -0.006021      0.000114      0.017345
     10.95073      2.37193      4.83801        -0.007845      0.003272      0.019038
      2.69464      0.55823      3.58734        -0.012254      0.012593      0.000705
      7.41877      0.53806      3.58547        -0.010420      0.011912      0.001902
     12.14290      0.51789      3.58360        -0.012177      0.013648      0.000775
      9.96886     -3.56521      4.58514        -0.011038      0.000150     -0.013896
      6.61312      4.97336      4.59078         0.005738     -0.006658     -0.004949
     11.33725      4.95320      4.58891         0.002743     -0.005467      0.001649
     10.12215     -1.69539      2.64626         0.004331     -0.013534      0.009247
      6.76642      6.84318      2.65189         0.006951     -0.010621      0.010098
      5.39803     -1.67522      2.64813         0.005156     -0.014027      0.011654
     12.08083     -2.26877      8.46075         0.016012     -0.011375      0.008743
      8.72510      6.26980      8.46638         0.006645     -0.016987     -0.006246
      7.35671     -2.24860      8.46262         0.010695     -0.012330     -0.007194
      4.14687      2.06726      1.03281        -0.030556      0.015823     -0.024515
      8.87100      2.04709      1.03094        -0.014979      0.010756     -0.014546
      7.50261     -6.47131      1.02718        -0.013317      0.012553     -0.015372
      1.56782      0.51323      1.22279         0.016944      0.005589     -0.007037
      6.29195      0.49307      1.22092         0.015134     -0.000052     -0.006111
     11.01607      0.47290      1.21905         0.014659     -0.004556     -0.010284
     12.30095     -4.97644      8.63718         0.002396     -0.016065      0.006334
      8.94521      3.56213      8.64281        -0.005793     -0.004723     -0.008503
     13.66934      3.54197      8.64094        -0.000961     -0.003948     -0.011423
     12.05765     -5.01118      3.97703        -0.012172     -0.008944     -0.015345
      8.70191      3.52739      3.98267        -0.012877     -0.004325      0.000873
      7.33352     -4.99101      3.97890        -0.014601     -0.002920     -0.000752
     12.59079     -2.00804      4.20957         0.015578     -0.013186     -0.008305
      9.23505      6.53053      4.21520         0.014254     -0.014589     -0.000871
      7.86666     -1.98787      4.21144         0.013226     -0.015312     -0.002467
      9.94433     -0.13546      5.20500         0.019171     -0.010042     -0.007527
     14.66846     -0.15563      5.20313         0.021270     -0.009526     -0.009380
      5.22021     -0.11529      5.20687         0.020093     -0.012270     -0.007157
      9.81546     -4.78938      6.99675        -0.005454     -0.000161      0.007864
      6.45973      3.74919      7.00239         0.011105      0.007684      0.020669
     11.18385      3.72902      7.00052         0.008221      0.000850     -0.000004
      9.40689     -2.08978      6.91711        -0.011463      0.004920      0.013638
     14.13101     -2.10995      6.91524        -0.016995     -0.016335      0.041650
     10.77528      6.42862      6.92088        -0.007392     -0.002639      0.014754
     12.13099     -3.78388      6.29259         0.079021     -0.003960      0.113626
      8.77526      4.75469      6.29822        -0.000390      0.002299     -0.004410
      7.40687     -3.76371      6.29446        -0.006492      0.001399     -0.009877
     10.96077     -5.01955      5.46147         0.043686      0.046906      0.013281
      7.60503      3.51902      5.46711        -0.023597      0.006110     -0.023216
     12.32916      3.49885      5.46524        -0.004689     -0.001297     -0.020992
     13.30050     -3.58608      7.78179        -0.252027     -0.003187     -0.488055
      9.93598      4.95210      7.76946         0.020658     -0.010430     -0.019403
      8.56759     -3.56631      7.76569         0.021850     -0.016923     -0.019432
      8.99743     -7.35358      3.20243         0.007247     -0.025681      0.019404
      5.64169      1.18499      3.20807         0.006513     -0.015857      0.015072
     10.36582      1.16483      3.20620         0.006833     -0.022478      0.012850
     13.22650     -0.18607      6.53399        -0.008077     -0.014894      0.018695
      3.77825     -0.14574      6.53773        -0.009306      0.022057      0.016496
      8.50238     -0.16591      6.53586        -0.004442      0.003970      0.021438
      2.63199      2.92440      0.16883         0.050480     -0.048170      0.049616
      7.35612      2.90423      0.16696         0.010754     -0.005088      0.015825
      5.98773     -5.61417      0.16319        -0.007922     -0.010816      0.019757
      5.42669      5.42249      2.98776        -0.016309      0.029231      0.017023
     10.15082      5.40232      2.98589        -0.016893      0.033447     -0.004886
      8.78243     -3.11608      2.98212        -0.007396      0.031293      0.013023
     11.03740     -1.25053      0.01588         0.011417      0.032008      0.023273
      1.58915     -1.21019      0.01962        -0.006082      0.003318      0.015773
      6.31328     -1.23036      0.01775        -0.014479      0.016467      0.014617
 -----------------------------------------------------------------------------------
    total drift:                                0.072309     -0.068217     -0.016793
```

## Frequencies at the wave vectors that the supercell holds, in THz

(−0.333, 0.333, 0.333): 0.98 1.44 1.60 1.66 1.74 1.88 2.02 2.23 2.26 2.37 2.53 2.62 2.69 2.85 2.97 3.16 3.23 3.35 3.43 3.54 3.58 3.74 3.81 4.03 4.21 4.33 4.45 4.57 4.67 4.87 4.98 5.24 5.42 5.50 5.69 5.75 5.85 6.08 6.19 6.39 6.54 6.61 6.80 6.93 7.05 7.26 7.39 7.56 7.67 7.78 7.99 8.06 8.12 8.36 8.61 8.85 9.14 9.32 9.51 9.91 10.29 10.65 10.79 11.13 11.83 12.22 12.85 13.31 13.72 14.07 14.30 14.48 14.87 15.27 15.58 15.90 16.15 17.00 17.35 17.64 17.78 18.13 18.47 18.71
